# Phonons of S in DFT: K2Rb2AgHgAs6S18

Calculated with VASP (r²SCAN+rVV10) and phonopy.

## The displacements

| Run | Atom | Displacement (Å) | Energy above the undisplaced cell (meV) | Restoring force over displacement (eV/Å²) | Electronic steps |
| --- | --- | --- | --- | --- | --- |
| 1 | S 1 | 0.0000 −0.0200 0.0000 | 2.38 | 12.154 | 10 |
| 2 | S 1 | 0.0000 −0.0093 0.0177 | 1.67 | 7.963 | 10 |
| 3 | S 1 | −0.0185 −0.0076 0.0000 | 2.68 | 9.777 | 10 |
| 4 | S 25 | 0.0000 −0.0200 0.0000 | 1.25 | 4.263 | 10 |
| 5 | S 25 | 0.0000 −0.0093 0.0177 | 2.17 | 12.457 | 10 |
| 6 | S 25 | −0.0185 −0.0076 0.0000 | 1.66 | 10.739 | 10 |
| 7 | S 49 | 0.0000 −0.0200 0.0000 | 2.10 | 11.865 | 10 |
| 8 | S 49 | 0.0000 −0.0093 0.0177 | 2.29 | 10.994 | 10 |
| 9 | S 49 | −0.0185 −0.0076 0.0000 | 0.95 | 4.142 | 10 |
| 10 | S 73 | 0.0000 −0.0200 0.0000 | 2.08 | 8.917 | 10 |
| 11 | S 73 | 0.0000 −0.0093 0.0177 | 1.37 | 4.618 | 10 |
| 12 | S 73 | −0.0185 −0.0076 0.0000 | 2.20 | 11.963 | 10 |
| 13 | S 1 | 0.0000 0.0200 0.0000 | 2.71 | 13.319 | 10 |
| 14 | S 1 | 0.0000 0.0093 −0.0177 | 1.46 | 7.722 | 10 |
| 15 | S 1 | 0.0185 0.0076 0.0000 | 1.17 | 9.496 | 10 |
| 16 | S 25 | 0.0000 0.0200 0.0000 | 0.46 | 4.277 | 10 |
| 17 | S 25 | 0.0000 0.0093 −0.0177 | 2.69 | 11.842 | 10 |
| 18 | S 25 | 0.0185 0.0076 0.0000 | 2.73 | 11.252 | 10 |
| 19 | S 49 | 0.0000 0.0200 0.0000 | 2.75 | 12.392 | 10 |
| 20 | S 49 | 0.0000 0.0093 −0.0177 | 2.30 | 11.944 | 10 |
| 21 | S 49 | 0.0185 0.0076 0.0000 | 0.72 | 4.185 | 10 |
| 22 | S 73 | 0.0000 0.0200 0.0000 | 1.41 | 8.571 | 10 |
| 23 | S 73 | 0.0000 0.0093 −0.0177 | 0.47 | 4.538 | 10 |
| 24 | S 73 | 0.0185 0.0076 0.0000 | 2.81 | 13.099 | 10 |

## The run that the report quotes

```
DAV:   4    -0.751072469615E+03    0.42957E-02   -0.47542E-02   872   0.316E-01    0.315E-01
DAV:   5    -0.751072584020E+03   -0.11440E-03   -0.36138E-03  1024   0.864E-02    0.217E-01
DAV:   6    -0.751072598446E+03   -0.14426E-04   -0.36540E-04   904   0.301E-02    0.654E-02
DAV:   7    -0.751072647855E+03   -0.49409E-04   -0.11591E-04   872   0.169E-02    0.261E-02
DAV:   8    -0.751072640772E+03    0.70834E-05   -0.16169E-05   880   0.631E-03    0.827E-03
DAV:   9    -0.751072645497E+03   -0.47252E-05   -0.41401E-06   520   0.328E-03    0.398E-03
DAV:  10    -0.751072644589E+03    0.90827E-06   -0.12016E-06   472   0.199E-03
   1 F= -.75107264E+03 E0= -.75107264E+03  d E =-.328476E-12
```

```
  FREE ENERGIE OF THE ION-ELECTRON SYSTEM (eV)
  ---------------------------------------------------
  free  energy   TOTEN  =      -751.07264459 eV

  energy  without entropy=     -751.07264459  energy(sigma->0) =     -751.07264459
 POSITION                                       TOTAL-FORCE (eV/Angst)
 -----------------------------------------------------------------------------------
    -13.13341    -10.52410      7.91044         0.023910     -0.271410     -0.030752
     -7.96178    -16.90430      7.91044         0.041854     -0.004769     -0.007405
     -2.79015    -10.54410      7.91044         0.041914     -0.004767     -0.007585
    -13.13341     -8.53648      4.27482         0.042110      0.005530      0.006198
     -7.96178    -14.89667      4.27482         0.041857      0.005010      0.007464
     -2.79015     -8.53648      4.27482         0.041871      0.005016      0.007453
    -12.72474    -10.54410      4.27482        -0.041565     -0.005500      0.007755
     -7.55311    -16.90430      4.27482        -0.041887     -0.005182      0.007650
     -2.38148    -10.54410      4.27482        -0.041908     -0.005342      0.007711
    -12.72474    -21.25687      7.91044        -0.058213      0.222859     -0.021099
     -7.55311    -14.89667      7.91044        -0.041800      0.005099     -0.007595
     -2.38148     -8.53648      7.91044        -0.041978      0.005025     -0.007611
    -10.13893    -11.71658     10.36745        -0.042778      0.004737      0.006785
     -4.96730    -18.07678     10.36745        -0.041821      0.004820      0.007549
    -15.31056    -18.07678     10.36745        -0.041686      0.005249      0.007600
    -15.31055    -13.72421      1.81781        -0.041739     -0.005150     -0.007578
    -10.13892     -7.36401      1.81781        -0.041857     -0.005014     -0.007458
     -4.96729    -13.72421      1.81781        -0.041914     -0.005029     -0.007452
     -0.20433     -5.35639      1.81781         0.041864      0.005203     -0.007552
    -10.54759     -5.35639      1.81781         0.042007      0.005207     -0.007580
     -5.37596    -11.71658      1.81781         0.041979      0.005272     -0.007683
    -10.54760    -13.72421     10.36745         0.042009     -0.005850      0.007582
     -5.37597    -20.08441     10.36745         0.041799     -0.005008      0.007510
     -0.20434    -13.72421     10.36745         0.042378     -0.005867      0.006792
    -14.68008    -10.91906      9.21369        -0.049979      0.040973      0.047052
     -9.50845    -17.27926      9.21369        -0.035259      0.019626      0.027037
     -4.33682    -10.91906      9.21369        -0.035393      0.019589      0.027080
    -14.68009     -8.16152      2.97157        -0.035845     -0.019587     -0.026931
     -9.50846    -14.52172      2.97157        -0.035234     -0.019965     -0.026814
     -4.33683     -8.16152      2.97157        -0.035315     -0.019973     -0.026931
    -11.17807    -10.91906      2.97157         0.035358      0.019647     -0.026693
     -6.00644     -4.55887      2.97157         0.035265      0.019668     -0.026884
     -0.83481    -10.91906      2.97157         0.035261      0.019711     -0.026631
    -11.17806    -20.88192      9.21369         0.081203     -0.006818      0.066051
     -6.00643    -14.52172      9.21369         0.035284     -0.019857      0.027052
     -0.83480     -8.16152      9.21369         0.035588     -0.019543      0.027029
     -8.59225    -11.34162      9.06420         0.035362     -0.019089     -0.027245
     -3.42062    -17.70182      9.06420         0.035492     -0.019421     -0.026963
    -13.76388    -17.70182      9.06420         0.035077     -0.018986     -0.026697
    -13.76387    -14.09916      3.12106         0.035310      0.020124      0.026391
     -8.59224     -7.73897      3.12106         0.035152      0.020044      0.026779
     -3.42061    -14.09916      3.12106         0.035297      0.020061      0.026943
     -1.75101     -4.98143      3.12106        -0.035322     -0.019590      0.026841
    -12.09427    -17.70182      3.12106        -0.035266     -0.019634      0.026699
     -6.92264    -11.34162      3.12106        -0.035288     -0.019751      0.026931
    -12.09428    -14.09916      9.06420        -0.034936      0.022573     -0.027519
     -6.92265     -7.73897      9.06420        -0.035378      0.019771     -0.026999
     -1.75102    -14.09916      9.06420        -0.035957      0.020060     -0.027042
    -13.87606    -11.55524     10.99340         0.020028     -0.006489     -0.030034
     -8.70443    -17.91544     10.99340         0.012453     -0.014757     -0.011118
     -3.53280    -11.55524     10.99340         0.012595     -0.014654     -0.010894
     -3.53280     -7.52535      1.19185         0.012347      0.014775      0.010882
    -13.87606     -7.52535      1.19185         0.012796      0.014452      0.010946
     -8.70443    -13.88554      1.19185         0.012505      0.014678      0.010776
    -11.98209    -11.55524      1.19185        -0.012926     -0.014763      0.010576
     -6.81046     -5.19505      1.19185        -0.012612     -0.014734      0.010794
     -1.63883    -11.55524      1.19185        -0.012734     -0.014471      0.010651
     -6.81046    -13.88554     10.99340        -0.012562      0.014918     -0.010757
     -1.63883     -7.52535     10.99340        -0.012678      0.014955     -0.010630
    -11.98209    -20.24574     10.99340        -0.011511      0.013643     -0.015033
     -9.39628    -10.70544      7.28448        -0.011711      0.014344      0.010992
     -4.22465    -17.06564      7.28448        -0.012587      0.014624      0.010931
    -14.56791    -17.06564      7.28448        -0.012454      0.014393      0.010899
    -14.56791    -14.73534      4.90078        -0.011955     -0.012853     -0.010208
     -9.39628     -8.37514      4.90078        -0.012147     -0.014862     -0.010967
     -4.22465    -14.73534      4.90078        -0.012462     -0.014749     -0.010805
     -0.94698     -4.34525      4.90078         0.012502      0.015009     -0.010884
    -11.29024    -17.06564      4.90078         0.012116      0.014124     -0.010612
     -6.11861    -10.70544      4.90078         0.012695      0.014755     -0.010814
    -11.29024    -14.73534      7.28448         0.012824     -0.015006      0.010572
     -6.11861     -8.37514      7.28448         0.012550     -0.014935      0.010718
     -0.94698    -14.73534      7.28448         0.012720     -0.014702      0.011595
    -13.85466    -16.34747      0.13348        -0.024972      0.013203     -0.012952
     -8.68303     -9.98727      0.13348        -0.018670      0.015831     -0.016914
     -3.51140     -3.62707      0.13348        -0.018697      0.015825     -0.016943
     -8.68303    -21.81371     12.05178        -0.018731     -0.015609      0.016849
     -3.51140    -15.45351     12.05178        -0.018626     -0.015652      0.017130
    -13.85466    -15.45351     12.05178        -0.018870     -0.015715      0.016956
    -12.00349    -16.34747     12.05178         0.018784      0.015925      0.016822
     -6.83186     -9.98727     12.05178         0.018593      0.015729      0.016960
     -1.66023    -16.34747     12.05178         0.018404      0.015626      0.016637
     -1.66023     -2.73312      0.13348         0.018519     -0.015555     -0.016925
    -12.00349    -15.45351      0.13348         0.018110     -0.014746     -0.021566
     -6.83186     -9.09332      0.13348         0.018503     -0.015500     -0.016911
     -9.41768    -12.27342      5.95915         0.018091     -0.015727      0.017023
     -4.24605     -5.91322      5.95915         0.018666     -0.015798      0.016912
    -14.58931    -18.63361      5.95915         0.018049     -0.015291      0.016397
    -14.58931    -13.16737      6.22611         0.019613      0.017541     -0.013511
     -9.41768    -19.52756      6.22611         0.018916      0.015356     -0.016896
     -4.24605    -13.16737      6.22611         0.018879      0.015647     -0.016941
     -0.92558     -5.91322      6.22611        -0.018536     -0.015967     -0.017303
    -11.26884    -18.63361      6.22611        -0.017994     -0.014546     -0.016697
     -6.09721    -12.27342      6.22611        -0.018715     -0.015770     -0.016916
    -11.26884    -13.16737      5.95915        -0.019029      0.016341      0.018484
     -6.09721     -6.80717      5.95915        -0.018514      0.015464      0.016931
     -0.92558    -13.16737      5.95915        -0.018450      0.015916      0.016561
 -----------------------------------------------------------------------------------
    total drift:                                0.000060     -0.000109     -0.000052
```

## Frequencies at the wave vectors that the supercell holds, in THz

(−0.333, 0.333, −0.333): 0.83 0.90 1.16 1.16 1.17 1.26 1.31 1.35 1.39 1.45 1.53 1.57 1.72 1.74 1.74 1.77 1.79 1.90 1.96 2.02 2.02 2.05 2.30 2.39 2.41 2.53 2.62 2.62 2.63 2.71 2.73 2.88 4.27 4.34 4.51 4.56 4.56 4.57 4.73 4.79 5.60 5.70 5.71 5.81 5.86 5.93 5.98 6.08 6.53 6.56 6.67 6.73 7.07 7.08 7.11 7.17 7.26 7.36 7.54 7.56 7.61 7.70 7.73 7.74 11.07 11.09 11.10 11.10 11.97 11.98 12.01 12.01 12.10 12.11 12.12 12.18 13.77 13.79 13.82 13.83 13.84 13.86 13.87 13.88 14.00 14.00 14.01 14.03 14.09 14.10 14.16 14.18 14.28 14.28 14.32 14.34
